# A search under pressure: TaBi6SbF40

DFT here is VASP in r²SCAN+rVV10.

S1 at 5 GPa, as DFT relaxed it:
P1; a 8.245, b 8.250, c 9.329, α 96.5, β 96.6, γ 112.7
Ta 0.536 0.467 0.001
Bi 0.023 0.522 0.373
Bi 0.973 0.032 0.001
Bi 0.482 0.984 0.127
Bi 0.482 0.980 0.628
Bi 0.973 0.033 0.502
Bi 0.534 0.471 0.502
Sb 0.011 0.513 0.878
F 0.970 0.281 0.941
F 0.778 0.470 0.445
F 0.308 0.413 0.575
F 0.909 0.805 0.072
F 0.076 0.187 0.192
F 0.681 0.574 0.696
F 0.248 0.522 0.322
F 0.025 0.731 0.831
F 0.682 0.560 0.183
F 0.447 0.326 0.817
F 0.578 0.678 0.936
F 0.324 0.421 0.065
F 0.477 0.759 0.181
F 0.875 0.372 0.190
F 0.119 0.617 0.072
F 0.629 0.125 0.814
F 0.481 0.755 0.678
F 0.779 0.473 0.942
F 0.024 0.747 0.322
F 0.534 0.231 0.057
F 0.592 0.696 0.427
F 0.198 0.092 0.927
F 0.729 0.032 0.058
F 0.536 0.228 0.561
F 0.375 0.875 0.422
F 0.378 0.874 0.921
F 0.823 0.929 0.809
F 0.434 0.324 0.307
F 0.072 0.180 0.696
F 0.825 0.936 0.307
F 0.199 0.090 0.428
F 0.916 0.806 0.574
F 0.878 0.382 0.698
F 0.257 0.981 0.678
F 0.626 0.130 0.312
F 0.135 0.634 0.576
F 0.971 0.277 0.446
F 0.252 0.978 0.172
F 0.729 0.034 0.560
F 0.225 0.523 0.826
Ta has 6 F at 1.82–2.12 Å; Bi has 6 F at 1.95–2.20 Å; Sb has 6 F at 1.86–1.98 Å.

VASP's OSZICAR for S1 at 5 GPa, and the stress from its OUTCAR, to which the script adds a correction for the finite basis (the Pulay stress):
       N       E                     dE             d eps       ncg     rms          rms(c)
DAV:   1    -0.640725260512E+03   -0.64073E+03   -0.71963E+00 12376   0.293E+01    0.371E+01
DAV:   2    -0.640578554553E+03    0.14671E+00   -0.94477E-01 14104   0.111E+01    0.268E+01
DAV:   3    -0.640609118389E+03   -0.30564E-01   -0.31037E-01 14320   0.742E+00    0.637E+00
DAV:   4    -0.640589190702E+03    0.19928E-01   -0.12405E-01 14432   0.468E+00    0.106E+00
DAV:   5    -0.640590058519E+03   -0.86782E-03   -0.17546E-02 14080   0.904E-01    0.397E-01
DAV:   6    -0.640590113721E+03   -0.55202E-04   -0.27133E-03 12488   0.638E-01    0.211E-01
DAV:   7    -0.640590090888E+03    0.22833E-04   -0.29897E-04 11632   0.318E-01    0.128E-01
DAV:   8    -0.640590088221E+03    0.26668E-05   -0.19295E-04  9944   0.900E-02    0.148E-02
DAV:   9    -0.640590085593E+03    0.26288E-05   -0.25962E-05  5696   0.501E-02
   1 F= -.64059009E+03 E0= -.64059009E+03  d E =-.203207E-56
  in kB      45.95254    45.83349    45.69426     0.12798     0.00080     0.01788
  external pressure =       45.83 kB  Pullay stress =        0.00 kB

S7 at 5 GPa, as DFT relaxed it:
P1; a 8.997, b 9.000, c 9.152, α 113.7, β 113.7, γ 99.3
Ta 0.284 0.716 0.499
Bi 0.625 0.628 0.896
Bi 0.721 0.281 0.500
Bi 0.373 0.374 0.104
Bi 0.125 0.128 0.397
Bi 0.220 0.781 0.000
Bi 0.779 0.222 0.000
Sb 0.875 0.877 0.614
F 0.655 0.461 0.679
F 0.034 0.845 0.814
F 0.845 0.035 0.815
F 0.459 0.657 0.677
F 0.787 0.564 0.058
F 0.576 0.578 0.196
F 0.997 0.388 0.066
F 0.772 0.380 0.217
F 0.732 0.124 0.286
F 0.375 0.768 0.214
F 0.725 0.931 0.451
F 0.811 0.812 0.934
F 0.926 0.724 0.451
F 0.563 0.789 0.060
F 0.133 0.733 0.306
F 0.696 0.696 0.566
F 0.921 0.919 0.293
F 0.503 0.108 0.427
F 0.125 0.506 0.434
F 0.384 0.998 0.061
F 0.156 0.960 0.179
F 0.540 0.348 0.323
F 0.343 0.542 0.322
F 0.961 0.156 0.176
F 0.288 0.069 0.563
F 0.072 0.069 0.703
F 0.492 0.875 0.565
F 0.265 0.863 0.693
F 0.232 0.626 0.786
F 0.875 0.268 0.714
F 0.211 0.435 0.939
F 0.313 0.311 0.436
F 0.436 0.212 0.941
F 0.062 0.287 0.562
F 0.622 0.228 0.783
F 0.188 0.190 0.066
F 0.420 0.422 0.798
F 0.003 0.613 0.934
F 0.612 0.002 0.929
F 0.891 0.499 0.571
Ta has 6 F at 1.83–2.08 Å; Bi has 6 F at 1.95–2.21 Å; Sb has 6 F at 1.86–1.98 Å.

VASP's OSZICAR for S7 at 5 GPa, and the stress from its OUTCAR, to which the script adds a correction for the finite basis (the Pulay stress):
       N       E                     dE             d eps       ncg     rms          rms(c)
DAV:   1    -0.640733436678E+03   -0.64073E+03   -0.71244E+00 12328   0.293E+01    0.352E+01
DAV:   2    -0.640576422683E+03    0.15701E+00   -0.10271E+00 14120   0.116E+01    0.281E+01
DAV:   3    -0.640631517226E+03   -0.55095E-01   -0.41101E-01 14216   0.895E+00    0.145E+01
DAV:   4    -0.640585699885E+03    0.45817E-01   -0.19096E-01 14448   0.641E+00    0.159E+00
DAV:   5    -0.640587884029E+03   -0.21841E-02   -0.30159E-02 14264   0.102E+00    0.704E-01
DAV:   6    -0.640587962935E+03   -0.78906E-04   -0.30036E-03 12584   0.684E-01    0.340E-01
DAV:   7    -0.640587923297E+03    0.39638E-04   -0.41449E-04 12952   0.322E-01    0.223E-01
DAV:   8    -0.640587891475E+03    0.31822E-04   -0.14553E-04  9240   0.110E-01    0.489E-02
DAV:   9    -0.640587888266E+03    0.32092E-05   -0.10808E-04  9232   0.717E-02
   1 F= -.64058789E+03 E0= -.64058789E+03  d E =-.631199E-46
  in kB      45.71213    45.61227    45.49104     0.06686     0.02408    -0.04850
  external pressure =       45.61 kB  Pullay stress =        0.00 kB

S3 at 5 GPa, as DFT relaxed it:
P1; a 8.263, b 8.270, c 9.326, α 96.3, β 96.4, γ 113.0
Ta 0.019 0.518 0.372
Bi 0.478 0.979 0.129
Bi 0.479 0.978 0.630
Bi 0.532 0.470 0.000
Bi 0.969 0.034 0.000
Bi 0.021 0.522 0.868
Bi 0.970 0.037 0.500
Sb 0.545 0.460 0.499
F 0.725 0.033 0.059
F 0.533 0.231 0.556
F 0.579 0.676 0.437
F 0.195 0.088 0.929
F 0.822 0.936 0.806
F 0.439 0.327 0.314
F 0.471 0.755 0.684
F 0.254 0.978 0.180
F 0.431 0.322 0.807
F 0.680 0.573 0.194
F 0.305 0.413 0.072
F 0.589 0.697 0.929
F 0.245 0.520 0.820
F 0.625 0.130 0.812
F 0.371 0.873 0.923
F 0.871 0.375 0.200
F 0.228 0.527 0.318
F 0.532 0.226 0.060
F 0.253 0.977 0.676
F 0.776 0.469 0.944
F 0.326 0.418 0.559
F 0.914 0.807 0.070
F 0.969 0.279 0.946
F 0.774 0.471 0.441
F 0.112 0.612 0.571
F 0.130 0.632 0.073
F 0.069 0.179 0.195
F 0.677 0.563 0.685
F 0.821 0.929 0.308
F 0.074 0.186 0.693
F 0.914 0.808 0.567
F 0.195 0.084 0.428
F 0.626 0.125 0.314
F 0.024 0.729 0.324
F 0.870 0.368 0.688
F 0.374 0.872 0.424
F 0.724 0.031 0.558
F 0.019 0.746 0.818
F 0.972 0.281 0.440
F 0.478 0.755 0.180
Ta has 6 F at 1.82–2.10 Å; Bi has 6 F at 1.95–2.16 Å; Sb has 6 F at 1.86–2.00 Å.

VASP's OSZICAR for S3 at 5 GPa, and the stress from its OUTCAR, to which the script adds a correction for the finite basis (the Pulay stress):
       N       E                     dE             d eps       ncg     rms          rms(c)
DAV:   1    -0.640705224359E+03   -0.64071E+03   -0.71287E+00 12184   0.296E+01    0.370E+01
DAV:   2    -0.640585397928E+03    0.11983E+00   -0.93661E-01 14144   0.106E+01    0.272E+01
DAV:   3    -0.640618811518E+03   -0.33414E-01   -0.31348E-01 14320   0.800E+00    0.834E+00
DAV:   4    -0.640594527706E+03    0.24284E-01   -0.13563E-01 14424   0.509E+00    0.116E+00
DAV:   5    -0.640595633363E+03   -0.11057E-02   -0.19681E-02 14136   0.912E-01    0.419E-01
DAV:   6    -0.640595693540E+03   -0.60177E-04   -0.25840E-03 12464   0.602E-01    0.264E-01
DAV:   7    -0.640595675272E+03    0.18268E-04   -0.28802E-04 11720   0.318E-01    0.188E-01
DAV:   8    -0.640595661164E+03    0.14108E-04   -0.17255E-04 10232   0.980E-02    0.158E-02
DAV:   9    -0.640595657212E+03    0.39515E-05   -0.38157E-05  6232   0.556E-02
   1 F= -.64059566E+03 E0= -.64059566E+03  d E =-.242908E-44
  in kB      45.17323    45.34990    45.38245     0.20795     0.02593     0.01026
  external pressure =       45.30 kB  Pullay stress =        0.00 kB

BiF5 at 5 GPa, as DFT relaxed it:
C2/m; a 9.185, b 13.789, c 4.685, α 90.0, β 102.1, γ 90.0
Bi 4i 0.730 0.000 0.754
Bi 4h 0.500 0.281 0.500
F 8j 0.359 0.804 0.641
F 8j 0.384 0.889 0.147
F 8j 0.879 0.903 0.617
F 4i 0.623 0.000 0.344
F 4i 0.124 0.000 0.876
F 8j 0.624 0.695 0.886
Bi has 6 F at 1.96–2.15 Å.

VASP's OSZICAR for BiF5 at 5 GPa, and the stress from its OUTCAR, to which the script adds a correction for the finite basis (the Pulay stress):
       N       E                     dE             d eps       ncg     rms          rms(c)
DAV:   1    -0.334220991772E+03   -0.33422E+03   -0.33794E+00  5392   0.257E+01    0.181E+00
DAV:   2    -0.334195424021E+03    0.25568E-01   -0.46775E-01  7776   0.718E+00    0.984E-01
DAV:   3    -0.334193214497E+03    0.22095E-02   -0.78415E-02  8224   0.268E+00    0.618E-01
DAV:   4    -0.334195304319E+03   -0.20898E-02   -0.23893E-02  6224   0.164E+00    0.470E-01
DAV:   5    -0.334195308192E+03   -0.38735E-05   -0.22544E-03  6680   0.439E-01    0.116E-01
DAV:   6    -0.334195315042E+03   -0.68498E-05   -0.25913E-04  6976   0.210E-01    0.417E-02
DAV:   7    -0.334195316816E+03   -0.17738E-05   -0.19172E-05  3872   0.882E-02
   1 F= -.33419532E+03 E0= -.33419532E+03  d E =-.277027E-38
  in kB      46.12811    46.16033    45.54650     0.00000     0.00000     0.03494
  external pressure =       45.94 kB  Pullay stress =        0.00 kB

TaSbF10 at 5 GPa, as DFT relaxed it:
C2/m; a 8.973, b 13.575, c 4.617, α 90.0, β 100.5, γ 90.0
Ta 4i 0.271 0.000 0.729
Sb 4g 0.500 0.708 0.000
F 8j 0.620 0.103 0.371
F 4i 0.638 0.000 0.872
F 8j 0.877 0.098 0.120
F 4i 0.121 0.000 0.392
F 8j 0.628 0.201 0.871
F 8j 0.378 0.694 0.632
Ta has 6 F at 1.82–2.08 Å; Sb has 6 F at 1.86–2.00 Å.

VASP's OSZICAR for TaSbF10 at 5 GPa, and the stress from its OUTCAR, to which the script adds a correction for the finite basis (the Pulay stress):
       N       E                     dE             d eps       ncg     rms          rms(c)
DAV:   1    -0.278913926633E+03   -0.27891E+03   -0.50938E+00  7632   0.309E+01    0.641E+01
DAV:   2    -0.278702117802E+03    0.21181E+00   -0.10267E+00  8032   0.192E+01    0.390E+01
DAV:   3    -0.278713612940E+03   -0.11495E-01   -0.13892E-01  8176   0.632E+00    0.351E+00
DAV:   4    -0.278709948407E+03    0.36645E-02   -0.18418E-02  8176   0.207E+00    0.617E-01
DAV:   5    -0.278710022006E+03   -0.73599E-04   -0.23304E-03  7896   0.491E-01    0.486E-01
DAV:   6    -0.278709898471E+03    0.12353E-03   -0.14487E-03  7968   0.546E-01    0.275E-01
DAV:   7    -0.278709849099E+03    0.49373E-04   -0.23770E-04  7488   0.216E-01    0.797E-02
DAV:   8    -0.278709827637E+03    0.21462E-04   -0.12054E-04  6608   0.150E-01    0.895E-03
DAV:   9    -0.278709828832E+03   -0.11955E-05   -0.17010E-05  3760   0.521E-02
   1 F= -.27870983E+03 E0= -.27870983E+03  d E =-.147128E-26
  in kB      45.91271    45.96716    45.82110     0.00000     0.00000     0.02744
  external pressure =       45.90 kB  Pullay stress =        0.00 kB
